# A search for the first reaction for F2-1: Cs8Sr2Mn2HgPb3Br24

Its self-consistent runs, the preliminary ones and those for corrections included. Energies and band edges depend on the cutoff and k-points, and different programs and functionals share no zero
| Program | Functional | Cutoff (eV) | Cell | Å³/atom | k-points | Energy (eV) | Pressure (GPa) | Largest force (eV/Å) |
| --- | --- | --- | --- | --- | --- | --- | --- | --- |
| VASP | r2scan+rvv10 (spin) | 500 | Cs14Hg6Br26 | 41.017 | 2 | −1067.75777 |  | 0.0660 |
| VASP | r2scan+rvv10 | 600 | Cs14Hg6Br26 | 38.597 | 2 | −1068.10421 | 0.024 | 0.0049 |
| VASP | r2scan+rvv10 | 600 | Cs14Hg6Br26 | 38.597 | 6 | −1068.10812 | 0.038 | 0.0046 |
| VASP | r2scan+rvv10 (spin) | 500 | Cs6Hg6Br18 | 38.167 | 4 | −720.22051 |  | 0.0595 |
| VASP | r2scan+rvv10 | 600 | Cs6Hg6Br18 | 36.256 | 3 | −720.37319 | 0.025 | 0.0071 |
| VASP | r2scan+rvv10 | 600 | Cs6Hg6Br18 | 36.256 | 9 | −720.43742 | −0.017 | 0.0171 |
| VASP | r2scan+rvv10 (spin) | 500 | Cs2Mn2Br6 | 33.256 | 6 | −179.16561 |  | 0.0202 |
| VASP | r2scan+rvv10 (spin) | 600 | Cs2Mn2Br6 | 32.061 | 4 | −179.17616 | 0.027 | 0.0009 |
| VASP | r2scan+rvv10 (spin) | 500 | Cs2Mn2Br6 | 32.061 | 6 | −179.26619 |  | 0.0137 |
| VASP | r2scan+rvv10 (spin) | 500 | Cs2Mn2Br6 | 32.061 | 6 | −179.19415 |  | 0.0083 |
| VASP | r2scan+rvv10 (spin) | 500 | Cs4Mn4Br12 | 32.061 | 12 | −358.47068 |  | 0.1271 |
| VASP | r2scan+rvv10 (spin) | 500 | Cs2Mn2Br6 | 32.061 | 12 | −179.19605 |  | 0.0068 |
| VASP | r2scan+rvv10 (spin) | 600 | Cs2Mn2Br6 | 32.061 | 12 | −179.28892 | −0.206 | 0.0090 |
| VASP | r2scan+rvv10 (spin) | 500 | Cs4Pb4Br12 | 38.512 | 5 | −513.87940 |  | 0.0308 |
| VASP | r2scan+rvv10 | 600 | Cs4Pb4Br12 | 36.936 | 4 | −513.97778 | 0.017 | 0.0114 |
| VASP | r2scan+rvv10 | 600 | Cs4Pb4Br12 | 36.936 | 14 | −513.96605 | 0.038 | 0.0125 |
| VASP | r2scan+rvv10 (spin) | 500 | Sr8Cs4Br20 | 34.530 | 5 | −598.33726 |  | 0.0322 |
| VASP | r2scan+rvv10 | 600 | Sr8Cs4Br20 | 33.548 | 3 | −598.40547 | 0.010 | 0.0053 |
| VASP | r2scan+rvv10 | 600 | Sr8Cs4Br20 | 33.548 | 10 | −598.41346 | 0.011 | 0.0057 |
| VASP | r2scan+rvv10 (spin) | 500 | Cs2Mn1Br6 | 34.417 | 3 | −159.85037 |  | 0.0019 |
| VASP | r2scan+rvv10 (spin) | 600 | Cs2Mn1Br6 | 32.665 | 3 | −159.89667 | −0.003 | 0.0001 |
| VASP | r2scan+rvv10 (spin) | 600 | Cs2Mn1Br6 | 32.665 | 8 | −159.90033 | 0.020 | 0.0051 |
| VASP | r2scan+rvv10 (spin) | 500 | Cs4Mn2Br12 | 32.665 | 10 | −319.78578 |  | 0.0114 |
| VASP | r2scan+rvv10 (spin) | 500 | Cs2Mn1Br6 | 32.665 | 8 | −159.88937 |  | 0.0076 |
| VASP | r2scan+rvv10 (spin) | 500 | Cs2Mn1Br6 | 32.665 | 4 | −159.88575 |  | 0.0038 |
| VASP | r2scan+rvv10 (spin) | 500 | Cs2Pb4Br10 | 35.542 | 5 | −426.89856 |  | 0.0271 |
| VASP | r2scan+rvv10 | 600 | Cs2Pb4Br10 | 33.509 | 3 | −427.00223 | 0.027 | 0.0020 |
| VASP | r2scan+rvv10 | 600 | Cs2Pb4Br10 | 33.509 | 9 | −427.00117 | 0.036 | 0.0039 |
| VASP | r2scan+rvv10 (spin) | 500 | Cs8Hg4Br16 | 41.567 | 5 | −653.85237 |  | 0.0666 |
| VASP | r2scan+rvv10 | 600 | Cs8Hg4Br16 | 39.213 | 3 | −653.99998 | 0.031 | 0.0043 |
| VASP | r2scan+rvv10 | 600 | Cs8Hg4Br16 | 39.213 | 10 | −654.00865 | 0.046 | 0.0049 |
